# A search for the first reaction for F1-1: Ca5Mg4H14S2

Its self-consistent runs, the preliminary ones and those for corrections included. Energies and band edges depend on the cutoff and k-points, and different programs and functionals share no zero
| Program | Functional | Cutoff (eV) | Cell | Å³/atom | k-points | Energy (eV) | Pressure (GPa) | Largest force (eV/Å) |
| --- | --- | --- | --- | --- | --- | --- | --- | --- |
| VASP | r2scan+rvv10 (spin) | 500 | Ca4H8 | 11.866 | 12 | −82.35192 |  | 0.0374 |
| VASP | r2scan+rvv10 | 600 | Ca4H8 | 11.652 | 10 | −82.40991 | 0.017 | 0.0058 |
| VASP | r2scan+rvv10 | 600 | Ca4H8 | 11.652 | 36 | −82.40979 | −0.109 | 0.0057 |
| VASP | r2scan+rvv10 (spin) | 500 | Ca1S1 | 23.207 | 10 | −24.48434 |  | 0.0000 |
| VASP | r2scan+rvv10 | 600 | Ca1S1 | 22.828 | 8 | −24.48378 | −0.006 | 0.0000 |
| VASP | r2scan+rvv10 | 600 | Ca1S1 | 22.828 | 22 | −24.49353 | −0.056 | 0.0000 |
| VASP | r2scan+rvv10 (spin) | 500 | Mg2H4 | 9.995 | 15 | −23.35599 |  | 0.0082 |
| VASP | r2scan+rvv10 | 600 | Mg2H4 | 9.930 | 12 | −23.37812 | 0.003 | 0.0008 |
| VASP | r2scan+rvv10 | 600 | Mg2H4 | 9.930 | 45 | −23.37317 | −0.098 | 0.0004 |
| VASP | r2scan+rvv10 | 600 | O1H2 | 650.000 | 1 | −15.06425 | −0.002 | 0.0013 |
| VASP | r2scan+rvv10 | 600 | O1H2 | 650.000 | 1 | −15.06427 | −0.002 | 0.0012 |
| VASP | r2scan+rvv10 (spin) | 500 | H24O12 | 7.553 | 6 | −189.25167 |  | 0.1471 |
| VASP | r2scan+rvv10 | 600 | H24O12 | 7.623 | 6 | −189.36404 | 0.038 | 0.0119 |
| VASP | r2scan+rvv10 | 600 | H24O12 | 7.623 | 16 | −189.36406 | −0.232 | 0.0119 |
| VASP | r2scan+rvv10 (spin) | 500 | H24O12 | 7.799 | 6 | −189.14530 |  | 0.1302 |
| VASP | r2scan+rvv10 | 600 | H24O12 | 7.701 | 6 | −189.29031 | 0.011 | 0.0062 |
| VASP | r2scan+rvv10 | 600 | H24O12 | 7.701 | 18 | −189.29003 | −0.193 | 0.0065 |
| VASP | r2scan+rvv10 (spin) | 500 | H8O4 | 6.227 | 12 | −63.04217 |  | 0.1829 |
| VASP | r2scan+rvv10 | 600 | H8O4 | 6.065 | 12 | −63.09342 | 0.128 | 0.0228 |
| VASP | r2scan+rvv10 | 600 | H8O4 | 6.065 | 40 | −63.09322 | −0.156 | 0.0229 |
| VASP | r2scan+rvv10 (spin) | 500 | Mg1O1 | 9.263 | 16 | −15.89598 |  | 0.0000 |
| VASP | r2scan+rvv10 | 600 | Mg1O1 | 9.173 | 16 | −15.89379 | 0.041 | 0.0000 |
| VASP | r2scan+rvv10 | 600 | Mg1O1 | 9.173 | 47 | −15.89402 | 0.042 | 0.0000 |
| VASP | r2scan+rvv10 (spin) | 500 | Mg4H8 | 9.853 | 16 | −46.69432 |  | 0.0169 |
| VASP | r2scan+rvv10 | 600 | Mg4H8 | 9.783 | 12 | −46.72884 | −0.004 | 0.0021 |
| VASP | r2scan+rvv10 | 600 | Mg4H8 | 9.783 | 39 | −46.72932 | −0.168 | 0.0020 |
| VASP | r2scan+rvv10 (spin) | 500 | Ca4Mg3H14 | 11.007 | 6 | −117.36631 |  | 0.0808 |
| VASP | r2scan+rvv10 | 600 | Ca4Mg3H14 | 10.779 | 6 | −117.46133 | 0.017 | 0.0057 |
| VASP | r2scan+rvv10 | 600 | Ca4Mg3H14 | 10.779 | 15 | −117.46020 | −0.104 | 0.0080 |
| VASP | r2scan+rvv10 (spin) | 500 | Ca2Mg2H8 | 11.203 | 17 | −64.36821 |  | 0.0857 |
| VASP | r2scan+rvv10 | 600 | Ca2Mg2H8 | 11.043 | 10 | −64.41627 | −0.005 | 0.0136 |
| VASP | r2scan+rvv10 | 600 | Ca2Mg2H8 | 11.043 | 40 | −64.41666 | −0.108 | 0.0125 |
